# Phonons of LiH3O2 in DFT: LiAgH2O2

Calculated with VASP (r²SCAN+rVV10) and phonopy.

## The displacements

| Run | Atom | Displacement (Å) | Energy above the undisplaced cell (meV) | Restoring force over displacement (eV/Å²) | Electronic steps |
| --- | --- | --- | --- | --- | --- |
| 1 | H 1 | 0.0000 0.0200 0.0000 | 4.13 | 14.523 | 9 |
| 2 | H 1 | −0.0189 0.0000 0.0066 | 3.28 | 10.666 | 9 |
| 3 | H 1 | 0.0010 −0.0084 0.0181 | 2.42 | 5.843 | 9 |
| 4 | H 29 | 0.0010 −0.0084 0.0181 | 7.03 | 30.000 | 9 |
| 5 | H 29 | −0.0189 0.0000 0.0066 | 6.22 | 28.761 | 8 |
| 6 | Li 43 | 0.0010 −0.0084 0.0181 | 2.34 | 5.980 | 9 |
| 7 | Li 43 | −0.0189 0.0000 0.0066 | 2.39 | 5.610 | 9 |
| 8 | O 57 | 0.0010 −0.0084 0.0181 | 6.19 | 25.091 | 9 |
| 9 | O 57 | −0.0189 0.0000 0.0066 | 5.32 | 20.770 | 9 |
| 10 | O 71 | 0.0010 −0.0084 0.0181 | 7.54 | 31.250 | 9 |
| 11 | O 71 | −0.0189 0.0000 0.0066 | 6.90 | 32.009 | 8 |
| 12 | H 1 | 0.0000 −0.0200 0.0000 | 3.91 | 13.922 | 9 |
| 13 | H 1 | 0.0189 0.0000 −0.0066 | 3.31 | 10.529 | 9 |
| 14 | H 1 | −0.0010 0.0084 −0.0181 | 2.32 | 6.112 | 9 |
| 15 | H 29 | −0.0010 0.0084 −0.0181 | 6.87 | 27.805 | 9 |
| 16 | H 29 | 0.0189 0.0000 −0.0066 | 5.91 | 26.891 | 8 |
| 17 | Li 43 | −0.0010 0.0084 −0.0181 | 2.16 | 4.885 | 9 |
| 18 | O 57 | −0.0010 0.0084 −0.0181 | 6.00 | 24.216 | 9 |
| 19 | O 71 | −0.0010 0.0084 −0.0181 | 7.71 | 33.345 | 9 |
| 20 | O 71 | 0.0189 0.0000 −0.0066 | 7.24 | 33.783 | 8 |
| 21 | Li 43 | 0.0189 0.0000 −0.0066 | 2.39 | 5.713 | 9 |
| 22 | O 57 | 0.0189 0.0000 −0.0066 | 5.34 | 20.809 | 9 |

## The run that the report quotes

```
DAV:   3    -0.478010311195E+03   -0.54831E-02   -0.30826E-02  4816   0.614E-01    0.335E-01
DAV:   4    -0.478009761262E+03    0.54993E-03   -0.29197E-03  4872   0.302E-01    0.110E-01
DAV:   5    -0.478009868101E+03   -0.10684E-03   -0.77781E-04  4920   0.114E-01    0.284E-02
DAV:   6    -0.478009925167E+03   -0.57066E-04   -0.71480E-05  4840   0.357E-02    0.129E-02
DAV:   7    -0.478009900666E+03    0.24501E-04   -0.90622E-06  4144   0.158E-02    0.440E-03
DAV:   8    -0.478009897840E+03    0.28253E-05   -0.15464E-06  2592   0.676E-03    0.153E-03
DAV:   9    -0.478009898766E+03   -0.92592E-06   -0.68412E-07  2472   0.379E-03
   1 F= -.47800990E+03 E0= -.47800990E+03  d E =-.856650E-26
```

```
  FREE ENERGIE OF THE ION-ELECTRON SYSTEM (eV)
  ---------------------------------------------------
  free  energy   TOTEN  =      -478.00989877 eV

  energy  without entropy=     -478.00989877  energy(sigma->0) =     -478.00989877
 POSITION                                       TOTAL-FORCE (eV/Angst)
 -----------------------------------------------------------------------------------
     -5.86126      1.07493      3.97423        -0.001823      0.009328     -0.028133
     -6.90730      1.07493      6.92519        -0.001074     -0.000238     -0.002320
      0.34733      1.07493      6.95907        -0.002070     -0.003195     -0.003707
     -1.18790      5.18261      1.04021        -0.005340     -0.004304     -0.007512
     -2.23394      5.18261      3.99117        -0.002928     -0.003554     -0.005270
     -3.27998      5.18261      6.94213        -0.002555     -0.002693     -0.003331
     -4.32602     -3.03275      9.89309        -0.008172     -0.005284     -0.004857
     -4.53149      1.07493      4.84477         0.005132     -0.001155      0.006186
     -5.57753      1.07493      7.79573         0.004314     -0.003540      0.006334
     -6.62357      1.07493     10.74668         0.002398     -0.003073      0.003386
     -8.15880      5.18261      4.82783         0.003318     -0.004959      0.005770
     -0.90417      5.18261      4.86171         0.005919     -0.005404      0.007282
     -1.95021     -3.03275      7.81266         0.005494     -0.004355      0.006325
     -3.48545      1.07493      1.89381         0.001604     -0.001186      0.002972
     -5.86126      7.14042      3.97423         0.022476     -0.016313     -0.001271
     -6.90730     -1.07493      6.92519        -0.001762      0.000851     -0.001839
      0.34733     -1.07493      6.95907         0.002213      0.000586     -0.001573
     -1.18790      3.03275      1.04021        -0.003663      0.002383     -0.005962
     -2.23394      3.03275      3.99117        -0.003060      0.002806     -0.004970
     -3.27998      3.03275      6.94213        -0.002653      0.002474     -0.003625
     -4.32602      3.03275      9.89309        -0.007822      0.007066     -0.007351
     -4.53149     -1.07493      4.84477         0.010919      0.013208      0.010154
     -5.57753     -1.07493      7.79573         0.004451      0.003757      0.007016
     -6.62357     -1.07493     10.74668         0.000259     -0.002669      0.003322
     -8.15880      3.03275      4.82783         0.002646      0.002388      0.003839
     -0.90417      3.03275      4.86171         0.005645      0.005106      0.006889
     -1.95021      3.03275      7.81266         0.005430      0.004742      0.006436
     -3.48545      7.14042      1.89381         0.003238      0.002866      0.003474
     -7.41287     -0.00000      5.31634         0.002224      0.001074      0.005626
     -0.15824      0.00000      5.35022         0.002637     -0.000037      0.005110
     -1.20428     -0.00000      8.30118         0.003560     -0.000282      0.002984
     -2.73952      4.10768      2.38232         0.002542     -0.000110      0.002820
     -3.78556      4.10768      5.33328         0.003938     -0.000942      0.003164
     -4.83157      4.10768      8.28423         0.001704     -0.000624      0.005207
     -6.36683      0.00000      2.36539         0.368541      0.004712     -0.657227
     -2.97990     -0.00000      3.50266        -0.001567      0.000655     -0.004489
     -4.02591     -0.00000      6.45361        -0.002626      0.000298     -0.001697
     -5.07195     -0.00000      9.40457        -0.003301     -0.000478     -0.003007
     -6.60719      4.10768      3.48572        -0.003674     -0.001665     -0.004106
     -7.65323      4.10768      6.43667        -0.002903      0.000037     -0.002011
     -0.39860      4.10768      6.47055        -0.000220      0.000438     -0.001734
     -1.44464      4.10768      9.42151        -0.005635      0.000316     -0.004681
     -4.67335      2.85101      2.93402         0.005027      0.010136      0.011171
     -5.71939      2.85101      5.88498         0.000626      0.014821      0.009338
     -6.76543      2.85101      8.83594        -0.004961      0.021742      0.012450
      0.00000      6.95869      0.00000         0.006437      0.022253     -0.013274
     -1.04604      6.95869      2.95096         0.005945      0.002005     -0.001147
     -2.09208     -1.25666      5.90192        -0.002097      0.002812     -0.002211
     -3.13812     -1.25666      8.85288        -0.006412      0.001070     -0.007128
     -4.67335      5.36434      2.93402         0.006970     -0.005808      0.002300
     -5.71939      5.36434      5.88498         0.003058     -0.007765      0.008938
     -6.76543     -2.85101      8.83594        -0.007619     -0.005921      0.010327
      0.00000      1.25666      0.00000        -0.002603     -0.001154     -0.016511
     -1.04604      1.25666      2.95096         0.003436     -0.016117     -0.007840
     -2.09208      1.25666      5.90192         0.000828     -0.013104     -0.007205
     -3.13812      1.25666      8.85288        -0.007575     -0.011611     -0.014090
     -5.19637      1.69326      4.40950        -0.009638     -0.007906      0.005553
     -6.24241      1.69326      7.36046        -0.002435      0.006822     -0.003083
     -7.28845      1.69326     10.31142        -0.001592      0.005301     -0.000271
     -0.52302      5.80093      1.47548         0.004316      0.013080      0.002014
     -1.56906      5.80093      4.42644        -0.001706      0.011522     -0.002732
     -2.61510     -2.41442      7.37740        -0.002023      0.009700     -0.002679
     -4.15033      1.69326      1.45854         0.004945      0.011124      0.001131
     -5.19637      6.52209      4.40950        -0.049261      0.029545     -0.025983
     -6.24241     -1.69326      7.36046        -0.001478     -0.007546     -0.004871
     -7.28845     -1.69326     10.31142        -0.007272      0.003888     -0.007267
     -0.52302      2.41442      1.47548         0.000869     -0.009491      0.003871
     -1.56906      2.41442      4.42644        -0.001441     -0.010585     -0.001899
     -2.61510      2.41442      7.37740        -0.001921     -0.010459     -0.002204
     -4.15033      6.52209      1.45854         0.002378     -0.012009      0.004153
     -6.83578      0.00839      3.19383        -0.342731     -0.048190      0.728669
     -7.88082      0.00000      6.16291        -0.004733     -0.001240     -0.012579
     -0.62620     -0.00000      6.19679        -0.011225      0.001866     -0.007072
     -1.67223     -0.00000      9.14775        -0.006504      0.001271     -0.001959
     -3.20747      4.10768      3.22889        -0.007527      0.001466     -0.002000
     -4.25351      4.10768      6.17985        -0.008110      0.001952     -0.007462
     -5.29955      4.10768      9.13081         0.001802     -0.000637     -0.014502
     -3.55796     -0.00000      5.60705         0.000758     -0.005155     -0.000725
     -4.60400      0.00000      8.55801         0.006517      0.000263      0.001416
     -6.13924      4.10768      2.63915         0.011003      0.005194      0.007265
     -7.18527      4.10768      5.59011         0.007789      0.002211      0.002238
      0.06935      4.10768      5.62399         0.002294     -0.000483     -0.002967
     -0.97669      4.10768      8.57494         0.000077     -0.001796      0.008513
     -2.51192     -0.00000      2.65609         0.008031     -0.002098      0.006691
 -----------------------------------------------------------------------------------
    total drift:                                0.000430      0.000159     -0.000533
```

## Frequencies at the wave vectors that the supercell holds, in THz

(−0.429, 0.286, 0.286): 2.76 3.81 4.27 4.91 5.37 6.36 7.89 8.20 8.28 10.03 10.93 11.65 12.37 13.54 14.12 14.81 15.36 16.40 18.35 19.52 19.88 22.57 24.71 27.10 33.33 33.42 33.88 35.97 49.33 52.37 83.11 86.33 87.49 88.92 111.26 111.38

(−0.143, 0.429, 0.429): 3.70 3.89 4.36 4.81 5.43 5.44 5.62 7.23 7.93 8.45 9.90 11.74 12.36 13.86 14.07 15.30 15.95 17.69 18.52 19.36 19.53 21.13 24.47 28.38 30.86 31.36 31.61 33.36 49.86 52.44 83.12 87.92 89.09 91.74 110.84 110.85

(0.286, 0.143, 0.143): 3.96 4.43 4.59 5.04 5.76 6.61 6.68 8.00 8.11 8.75 9.30 11.40 12.71 14.14 14.50 14.85 15.15 16.88 18.65 19.27 19.34 22.41 24.76 27.82 31.68 32.71 32.90 35.00 49.64 52.21 83.16 86.91 88.35 90.98 111.08 111.15

Further known sources of error: the PAW files or their frozen cores.
